# HSE06 under pressure for S3: TlPd2Cl5

Its self-consistent runs, the preliminary ones and those for corrections included. Energies and band edges depend on the cutoff and k-points, and different programs and functionals share no zero. A gap that is reported also takes in k-points off these meshes
| Program | Functional | Cutoff (eV) | Cell | Å³/atom | k-points | Energy (eV) | Band edges on its mesh (eV) | Pressure (GPa) | Largest force (eV/Å) |
| --- | --- | --- | --- | --- | --- | --- | --- | --- | --- |
| Our DFT code | r2scan+rvv10 | 500 | Tl2Pd4Cl10 | 23.811 | 61 | −61688.45700 | 5.4340 6.5254 | −0.020 | 0.0004 |
| Our DFT code | r2scan+rvv10 | 500 | Tl2Pd4Cl10 | 24.050 | 61 | −61688.45109 | 5.2994 6.3894 | −0.271 | 0.0006 |
| Our DFT code | r2scan+rvv10 | 500 | Tl2Pd4Cl10 | 24.050 | 61 | −61688.45283 | 5.3111 6.4081 | −0.234 | 0.0012 |
| Our DFT code | r2scan+rvv10 | 500 | Tl2Pd4Cl10 | 24.050 | 61 | −61688.45128 | 5.3059 6.4025 | −0.280 | 0.0004 |
| Our DFT code | r2scan+rvv10 | 500 | Tl2Pd4Cl10 | 23.811 | 61 | −61688.45568 | 5.4342 6.5207 | −0.057 | 0.0019 |
| Our DFT code | r2scan+rvv10 | 500 | Tl2Pd4Cl10 | 23.811 | 61 | −61688.45414 | 5.4469 6.5162 | −0.039 | 0.0020 |
| Our DFT code | r2scan+rvv10 | 500 | Tl2Pd4Cl10 | 23.811 | 61 | −61688.45589 | 5.4294 6.5203 | −0.042 | 0.0015 |
| Our DFT code | r2scan+rvv10 | 500 | Tl2Pd4Cl10 | 23.339 | 61 | −61688.44647 | 5.6965 6.7761 | 0.499 | 0.0012 |
| Our DFT code | r2scan+rvv10 | 500 | Tl2Pd4Cl10 | 24.292 | 61 | −61688.44465 | 5.1815 6.2815 | −0.464 | 0.0012 |
| Our DFT code | r2scan+rvv10 | 500 | Tl2Pd4Cl10 | 23.339 | 61 | −61688.44654 | 5.6968 6.7759 | 0.498 | 0.0012 |
| Our DFT code | r2scan+rvv10 | 500 | Tl2Pd4Cl10 | 24.292 | 61 | −61688.44459 | 5.1812 6.2817 | −0.464 | 0.0014 |
| Our DFT code | hse06 | 500 | Tl2Pd4Cl10 | 23.811 | 14 | −61609.14509 | 4.7410 7.0530 |  |  |
| Our DFT code | r2scan+rvv10 | 500 | Tl2Pd4Cl10 | 23.339 | 18 | −61688.44639 | 5.7045 6.8195 |  |  |
| Our DFT code | r2scan+rvv10 | 500 | Tl2Pd4Cl10 | 23.811 | 18 | −61688.45695 | 5.4486 6.5759 |  |  |
| Our DFT code | r2scan+rvv10 | 500 | Tl2Pd4Cl10 | 24.292 | 18 | −61688.44448 | 5.1988 6.2863 |  |  |
| Our DFT code | hse06 | 500 | Tl2Pd4Cl10 | 23.339 | 14 | −61609.02862 | 5.0206 7.2878 |  |  |
| Our DFT code | hse06 | 500 | Tl2Pd4Cl10 | 23.811 | 14 | −61609.14319 | 4.7375 7.0480 |  |  |
| Our DFT code | hse06 | 500 | Tl2Pd4Cl10 | 24.292 | 14 | −61609.23541 | 4.4758 6.8143 |  |  |
